# More states and competing phases in DFT: Ti2Sn3S7O28

DFT here is VASP in r²SCAN+rVV10.

S2, as DFT relaxed it:
P1; a 4.938, b 9.586, c 12.254, α 104.7, β 96.5, γ 94.3
Ti 0.516 0.477 0.742
Ti 0.126 0.641 0.418
Sn 0.352 0.559 0.151
Sn 0.133 0.208 0.487
Sn 0.765 0.021 0.891
S 0.622 0.833 0.372
S 0.311 0.294 0.926
S 0.056 0.686 0.702
S 0.701 0.153 0.661
S 0.828 0.659 0.012
S 0.591 0.420 0.363
S 0.356 0.009 0.162
O 0.583 0.253 0.953
O 0.153 0.688 0.593
O 0.718 0.980 0.382
O 0.371 0.818 0.426
O 0.991 0.828 0.762
O 0.114 0.167 0.870
O 0.690 0.556 0.070
O 0.508 0.273 0.364
O 0.502 0.132 0.559
O 0.608 0.052 0.726
O 0.881 0.461 0.415
O 0.730 0.798 0.037
O 0.285 0.644 0.775
O 0.825 0.758 0.429
O 0.311 0.399 0.856
O 0.811 0.576 0.676
O 0.202 0.367 0.036
O 0.566 0.753 0.248
O 0.562 0.433 0.244
O 0.972 0.124 0.629
O 0.131 0.674 0.059
O 0.432 0.526 0.433
O 0.801 0.585 0.891
O 0.723 0.305 0.734
O 0.307 0.397 0.620
O 0.100 0.585 0.269
O 0.152 0.992 0.234
O 0.260 0.038 0.055
Ti has 6 O at 1.68–2.15 Å; Sn has 3 to 6 O at 1.99–2.53 Å; S has 2 or 4 O at 1.42–1.52 Å.

The relaxation of S2 on the coarser k-mesh, printed by the script:
step   energy/eV  volume/Å³  force/(eV/Å)  pressure/GPa  cycles
   1  -387.70118    555.246         0.386         1.496      13
   2  -387.68195     544.21        0.3814         2.151      13
   3  -387.75529    554.128        0.1574        -0.194      13
   4  -387.74582    555.624        0.1429        -0.381      15
   5  -387.76097    554.443         0.059         0.037      13
   6   -387.7607    554.458        0.0422         -0.06      12
   7  -387.76208    554.223        0.0368        -0.109      12

VASP's OSZICAR for S2, on the final 5×3×2 k-mesh:
       N       E                     dE             d eps       ncg     rms          rms(c)
DAV:   1    -0.388013932060E+03   -0.38801E+03   -0.69898E+00 11480   0.348E+01    0.427E+00
DAV:   2    -0.387794498443E+03    0.21943E+00   -0.12551E+00 11104   0.132E+01    0.281E+00
DAV:   3    -0.387754729756E+03    0.39769E-01   -0.25123E-01 11592   0.626E+00    0.198E+00
DAV:   4    -0.387761369638E+03   -0.66399E-02   -0.11132E-01 11776   0.313E+00    0.741E-01
DAV:   5    -0.387763361263E+03   -0.19916E-02   -0.26970E-02 11728   0.199E+00    0.322E-01
DAV:   6    -0.387763369572E+03   -0.83087E-05   -0.62566E-03 11776   0.884E-01    0.161E-01
DAV:   7    -0.387763411074E+03   -0.41502E-04   -0.20542E-03 11776   0.482E-01    0.865E-02
DAV:   8    -0.387763448750E+03   -0.37676E-04   -0.64084E-04 11368   0.233E-01    0.364E-02
DAV:   9    -0.387763428865E+03    0.19886E-04   -0.19758E-04  8680   0.168E-01    0.123E-02
DAV:  10    -0.387763440220E+03   -0.11356E-04   -0.54091E-05  6688   0.940E-02
   1 F= -.38776344E+03 E0= -.38776344E+03  d E =-.413391E-12

S4, as DFT relaxed it:
P1; a 4.935, b 9.804, c 12.392, α 74.1, β 80.6, γ 87.5
Ti 0.108 0.534 0.731
Ti 0.922 0.381 0.405
Sn 0.711 0.439 0.142
Sn 0.991 0.824 0.478
Sn 0.319 0.961 0.892
S 0.464 0.185 0.371
S 0.791 0.704 0.919
S 0.658 0.337 0.687
S 0.365 0.839 0.663
S 0.271 0.343 0.001
S 0.422 0.598 0.338
S 0.690 0.987 0.163
O 0.502 0.744 0.945
O 0.833 0.340 0.578
O 0.393 0.041 0.388
O 0.714 0.201 0.419
O 0.541 0.200 0.744
O 0.963 0.831 0.874
O 0.406 0.446 0.048
O 0.481 0.741 0.335
O 0.566 0.832 0.563
O 0.466 0.932 0.723
O 0.132 0.561 0.389
O 0.417 0.212 0.014
O 0.440 0.447 0.662
O 0.243 0.264 0.428
O 0.817 0.615 0.840
O 0.839 0.378 0.760
O 0.884 0.620 0.028
O 0.505 0.258 0.246
O 0.469 0.577 0.221
O 0.104 0.895 0.624
O 0.983 0.314 0.068
O 0.589 0.495 0.413
O 0.245 0.418 0.885
O 0.330 0.694 0.741
O 0.014 0.627 0.606
O 0.954 0.421 0.258
O 0.929 0.994 0.214
O 0.740 0.938 0.061
Ti has 6 O at 1.69–2.13 Å; Sn has 3 or 6 O at 1.98–2.29 Å; S has 2 or 4 O at 1.42–1.52 Å.

The relaxation of S4 on the coarser k-mesh, printed by the script:
step   energy/eV  volume/Å³  force/(eV/Å)  pressure/GPa  cycles
   1  -387.60229    573.695         0.425         1.471      11
   2  -387.59369    562.291        0.4261         1.942      13
   3  -387.65765    572.395        0.5371        -0.298      13
   4  -387.63864    569.294        0.6128        -0.508      13
   5  -387.65493    571.818        0.3914             0      13
   6  -387.66364    570.946        0.3078         0.109      14
   7  -387.66403    571.041        0.5473        -0.138      13
   8  -387.66827    571.098        0.0795        -0.084      13
   9  -387.66725    569.872        0.4313         -0.14      13
  10  -387.67065    570.071        0.0646        -0.076      12
  11  -387.67182    568.666         0.198        -0.029      12
  12  -387.67233    569.032        0.0953        -0.075      12
  13  -387.67312     568.86        0.0385        -0.047      13

VASP's OSZICAR for S4, on the final 5×3×2 k-mesh:
       N       E                     dE             d eps       ncg     rms          rms(c)
DAV:   1    -0.387890873313E+03   -0.38789E+03   -0.70340E+00 11424   0.335E+01    0.413E+00
DAV:   2    -0.387702094353E+03    0.18878E+00   -0.12185E+00 11080   0.126E+01    0.276E+00
DAV:   3    -0.387666267062E+03    0.35827E-01   -0.23974E-01 11664   0.610E+00    0.198E+00
DAV:   4    -0.387672370773E+03   -0.61037E-02   -0.10617E-01 11776   0.323E+00    0.708E-01
DAV:   5    -0.387674291070E+03   -0.19203E-02   -0.26778E-02 11712   0.195E+00    0.319E-01
DAV:   6    -0.387674585249E+03   -0.29418E-03   -0.60696E-03 11776   0.879E-01    0.148E-01
DAV:   7    -0.387674628835E+03   -0.43587E-04   -0.18846E-03 11776   0.478E-01    0.889E-02
DAV:   8    -0.387674659580E+03   -0.30744E-04   -0.61788E-04 11304   0.235E-01    0.363E-02
DAV:   9    -0.387674645737E+03    0.13843E-04   -0.18974E-04  8608   0.178E-01    0.124E-02
DAV:  10    -0.387674656129E+03   -0.10392E-04   -0.53682E-05  6736   0.955E-02
   1 F= -.38767466E+03 E0= -.38767466E+03  d E =-.391333E-17

S5, as DFT relaxed it:
P1; a 4.900, b 9.431, c 12.202, α 103.4, β 94.3, γ 97.3
Ti 0.522 0.462 0.735
Ti 0.119 0.659 0.410
Sn 0.364 0.548 0.146
Sn 0.163 0.182 0.485
Sn 0.698 0.003 0.895
S 0.658 0.843 0.352
S 0.295 0.276 0.926
S 0.074 0.680 0.694
S 0.708 0.135 0.661
S 0.861 0.643 0.003
S 0.541 0.428 0.367
S 0.124 0.032 0.162
O 0.566 0.233 0.949
O 0.165 0.700 0.585
O 0.623 0.986 0.338
O 0.464 0.789 0.428
O 0.009 0.815 0.763
O 0.089 0.145 0.877
O 0.711 0.537 0.063
O 0.594 0.292 0.391
O 0.527 0.110 0.554
O 0.591 0.033 0.726
O 0.765 0.551 0.421
O 0.785 0.787 0.036
O 0.308 0.632 0.757
O 0.940 0.840 0.406
O 0.307 0.380 0.852
O 0.829 0.560 0.666
O 0.197 0.352 0.036
O 0.622 0.734 0.240
O 0.516 0.412 0.241
O 0.985 0.107 0.633
O 0.166 0.650 0.039
O 0.286 0.472 0.414
O 0.809 0.576 0.882
O 0.729 0.290 0.729
O 0.315 0.373 0.616
O 0.107 0.600 0.263
O 0.917 0.116 0.131
O 0.326 0.998 0.084
Ti has 6 O at 1.68–2.17 Å; Sn has 3 or 6 O at 1.99–2.31 Å; S has 2 or 4 O at 1.42–1.52 Å.

The relaxation of S5 on the coarser k-mesh, printed by the script:
step   energy/eV  volume/Å³  force/(eV/Å)  pressure/GPa  cycles
   1  -387.70267    543.391        0.3782         1.539      11
   2  -387.68559    532.592        0.3741          2.15      13
   3  -387.74819    543.119        0.5271        -0.099      13
   4  -387.73744    542.911        0.3029        -0.789      14
   5  -387.76082     542.29        0.3006         0.067      14
   6   -387.7623    542.339        0.1579         0.178      14
   7  -387.76648      542.1        0.1673         0.005      13
   8  -387.76707     541.84        0.0569        -0.109      13
   9  -387.76917    542.066        0.1514        -0.086      13
  10  -387.76955    541.644        0.1489        -0.044      12
  11  -387.77089    541.223        0.1004        -0.024      12
  12  -387.76775    539.812        0.6286        -0.256      14
  13  -387.77149     540.66        0.3512         0.011      13
  14  -387.77589    540.709        0.2064        -0.062      13
  15  -387.77636     541.44        0.3447        -0.116      13
  16  -387.77859    541.413        0.1107        -0.089      12
  17   -387.7781    539.779        0.4569        -0.062      13
  18  -387.78109     540.48        0.1371         0.033      13
  19   -387.7764    540.742        0.7813        -0.225      14
  20  -387.78316    540.676        0.1305          0.01      13
  21  -387.77889    541.828        0.8556        -0.333      14
  22  -387.78563    541.648        0.0882         -0.04      13
  23  -387.77938    542.981        0.8558        -0.334      14
  24  -387.78746    541.767         0.077        -0.055      13
  25  -387.78733    541.934        0.5012        -0.122      13
  26  -387.78951    541.724        0.1269        -0.066      12
  27   -387.7789    541.624        0.8985        -0.255      14
  28  -387.79058    541.578        0.1149        -0.049      14
  29  -387.79168    541.278        0.2043        -0.059      12
  30  -387.79212    541.194        0.1481        -0.047      13
  31  -387.79247    541.038        0.1049        -0.089      12
  32  -387.77879    538.555        0.4305        -0.139      15
  33  -387.79231    540.376        0.1062         0.017      15
  34   -387.7929    540.766        0.0301          0.01      14

VASP's OSZICAR for S5, on the final 5×3×2 k-mesh:
       N       E                     dE             d eps       ncg     rms          rms(c)
DAV:   1    -0.388216879728E+03   -0.38822E+03   -0.69578E+00 11536   0.382E+01    0.492E+00
DAV:   2    -0.387860908227E+03    0.35597E+00   -0.14830E+00 11056   0.155E+01    0.315E+00
DAV:   3    -0.387784770934E+03    0.76137E-01   -0.30846E-01 11528   0.757E+00    0.202E+00
DAV:   4    -0.387791051532E+03   -0.62806E-02   -0.12170E-01 11776   0.319E+00    0.887E-01
DAV:   5    -0.387793881982E+03   -0.28304E-02   -0.29827E-02 11656   0.205E+00    0.342E-01
DAV:   6    -0.387793749991E+03    0.13199E-03   -0.68721E-03 11776   0.962E-01    0.164E-01
DAV:   7    -0.387793784821E+03   -0.34830E-04   -0.23346E-03 11776   0.531E-01    0.825E-02
DAV:   8    -0.387793811908E+03   -0.27087E-04   -0.68254E-04 11552   0.246E-01    0.400E-02
DAV:   9    -0.387793784010E+03    0.27898E-04   -0.20593E-04  8608   0.164E-01    0.131E-02
DAV:  10    -0.387793795202E+03   -0.11193E-04   -0.54373E-05  6752   0.937E-02
   1 F= -.38779380E+03 E0= -.38779380E+03  d E =-.106797E-10

S7, as DFT relaxed it:
P1; a 4.930, b 9.643, c 12.197, α 104.9, β 96.3, γ 94.3
Ti 0.519 0.476 0.743
Ti 0.329 0.564 0.151
Sn 0.142 0.204 0.487
Sn 0.764 0.035 0.899
Sn 0.114 0.638 0.423
S 0.607 0.831 0.372
S 0.316 0.300 0.929
S 0.058 0.686 0.704
S 0.713 0.156 0.663
S 0.824 0.662 0.011
S 0.581 0.413 0.353
S 0.350 0.999 0.161
O 0.591 0.260 0.956
O 0.175 0.693 0.596
O 0.713 0.974 0.379
O 0.346 0.827 0.425
O 0.988 0.826 0.762
O 0.123 0.170 0.875
O 0.661 0.571 0.066
O 0.498 0.264 0.345
O 0.519 0.136 0.558
O 0.615 0.059 0.729
O 0.875 0.448 0.409
O 0.757 0.808 0.035
O 0.285 0.643 0.776
O 0.792 0.758 0.441
O 0.315 0.397 0.854
O 0.816 0.574 0.670
O 0.212 0.376 0.038
O 0.558 0.741 0.252
O 0.560 0.446 0.242
O 0.986 0.125 0.631
O 0.125 0.662 0.057
O 0.428 0.511 0.435
O 0.797 0.589 0.888
O 0.737 0.309 0.733
O 0.310 0.395 0.620
O 0.101 0.579 0.252
O 0.151 0.985 0.236
O 0.259 0.050 0.062
Ti has 6 O at 1.69–2.11 Å; Sn has 3 or 6 O at 2.00–2.35 Å; S has 2 or 4 O at 1.42–1.53 Å.

The relaxation of S7 on the coarser k-mesh, printed by the script:
step   energy/eV  volume/Å³  force/(eV/Å)  pressure/GPa  cycles
   1  -387.63019    556.497        0.3683         1.511      12
   2  -387.61731    545.436        0.3904         2.038      13
   3  -387.68361    555.535        0.2135        -0.235      13
   4  -387.67871    554.729        0.1016         -0.25      14
   5  -387.68965    554.171        0.1013         0.055      13
   6  -387.68837     554.38        0.0629        -0.029      13
   7  -387.69178    554.457        0.0601          -0.1      12
   8  -387.69094    553.707        0.0473        -0.067      13
   9  -387.69185    553.618        0.0116         -0.09      12

VASP's OSZICAR for S7, on the final 5×3×2 k-mesh:
       N       E                     dE             d eps       ncg     rms          rms(c)
DAV:   1    -0.387725909519E+03   -0.38773E+03   -0.71141E+00 11488   0.311E+01    0.338E+00
DAV:   2    -0.387687773098E+03    0.38136E-01   -0.94299E-01 11688   0.999E+00    0.246E+00
DAV:   3    -0.387684589566E+03    0.31835E-02   -0.17878E-01 11776   0.468E+00    0.189E+00
DAV:   4    -0.387690487137E+03   -0.58976E-02   -0.68061E-02 11776   0.299E+00    0.643E-01
DAV:   5    -0.387691579582E+03   -0.10924E-02   -0.17679E-02 11768   0.149E+00    0.241E-01
DAV:   6    -0.387691985298E+03   -0.40572E-03   -0.42730E-03 11776   0.659E-01    0.131E-01
DAV:   7    -0.387692040395E+03   -0.55097E-04   -0.10749E-03 11776   0.345E-01    0.976E-02
DAV:   8    -0.387692043929E+03   -0.35337E-05   -0.36778E-04 10608   0.197E-01    0.183E-02
DAV:   9    -0.387692047770E+03   -0.38417E-05   -0.88154E-05  7416   0.133E-01
   1 F= -.38769205E+03 E0= -.38769205E+03  d E =-.142519E-45

S10, as DFT relaxed it:
P1; a 4.893, b 9.495, c 12.186, α 104.0, β 94.3, γ 97.3
Ti 0.525 0.460 0.743
Ti 0.336 0.550 0.151
Sn 0.171 0.179 0.492
Sn 0.698 0.012 0.906
Sn 0.109 0.650 0.420
S 0.647 0.837 0.357
S 0.298 0.279 0.933
S 0.074 0.678 0.703
S 0.720 0.139 0.668
S 0.850 0.647 0.011
S 0.525 0.417 0.362
S 0.131 0.033 0.166
O 0.572 0.239 0.957
O 0.180 0.698 0.593
O 0.618 0.977 0.339
O 0.465 0.796 0.442
O 0.011 0.815 0.768
O 0.096 0.146 0.885
O 0.677 0.549 0.065
O 0.583 0.280 0.381
O 0.547 0.116 0.559
O 0.596 0.039 0.732
O 0.730 0.544 0.431
O 0.802 0.798 0.046
O 0.307 0.631 0.765
O 0.936 0.837 0.409
O 0.309 0.376 0.855
O 0.831 0.559 0.670
O 0.201 0.359 0.041
O 0.598 0.720 0.250
O 0.512 0.418 0.241
O 0.999 0.110 0.643
O 0.152 0.641 0.047
O 0.257 0.450 0.409
O 0.802 0.586 0.888
O 0.741 0.294 0.736
O 0.323 0.374 0.621
O 0.100 0.583 0.251
O 0.931 0.117 0.130
O 0.344 0.999 0.093
Ti has 6 O at 1.69–2.14 Å; Sn has 3 or 6 O at 2.00–2.28 Å; S has 2 or 4 O at 1.42–1.52 Å.

The relaxation of S10 on the coarser k-mesh, printed by the script:
step   energy/eV  volume/Å³  force/(eV/Å)  pressure/GPa  cycles
   1   -387.7021    543.239        0.4028         1.539      13
   2  -387.69138    532.444        0.3698         2.123      13
   3  -387.72658    543.865        0.9948         0.413      13
   4  -387.70358    540.502        0.5858        -1.423      14
   5  -387.74309    541.369        0.2642        -0.178      15
   6   -387.7506    541.888        0.2527        -0.061      15
   7  -387.76205    541.814        0.0976         0.048      14
   8  -387.76336    541.485        0.0676        -0.025      13
   9   -387.7655    541.467        0.0256        -0.054      13

VASP's OSZICAR for S10, on the final 5×3×2 k-mesh:
       N       E                     dE             d eps       ncg     rms          rms(c)
DAV:   1    -0.387867841761E+03   -0.38787E+03   -0.71199E+00 11520   0.315E+01    0.370E+00
DAV:   2    -0.387774970027E+03    0.92872E-01   -0.10260E+00 11504   0.111E+01    0.261E+00
DAV:   3    -0.387757755716E+03    0.17214E-01   -0.19972E-01 11680   0.524E+00    0.198E+00
DAV:   4    -0.387765208406E+03   -0.74527E-02   -0.91303E-02 11776   0.292E+00    0.649E-01
DAV:   5    -0.387766515054E+03   -0.13066E-02   -0.19947E-02 11768   0.150E+00    0.291E-01
DAV:   6    -0.387766894295E+03   -0.37924E-03   -0.44853E-03 11776   0.741E-01    0.139E-01
DAV:   7    -0.387766951997E+03   -0.57702E-04   -0.12671E-03 11776   0.383E-01    0.921E-02
DAV:   8    -0.387766968424E+03   -0.16427E-04   -0.44906E-04 10720   0.225E-01    0.248E-02
DAV:   9    -0.387766956361E+03    0.12062E-04   -0.11466E-04  7760   0.130E-01    0.697E-03
DAV:  10    -0.387766963019E+03   -0.66577E-05   -0.33974E-05  6064   0.783E-02
   1 F= -.38776696E+03 E0= -.38776696E+03  d E =-.754400E-31

S18, as DFT relaxed it:
P1; a 4.953, b 9.613, c 12.164, α 102.2, β 95.8, γ 97.9
Ti 0.518 0.474 0.742
Ti 0.362 0.557 0.147
Sn 0.121 0.205 0.491
Sn 0.725 0.029 0.902
Sn 0.148 0.628 0.416
S 0.656 0.822 0.356
S 0.322 0.291 0.936
S 0.079 0.679 0.696
S 0.605 0.153 0.662
S 0.869 0.654 0.004
S 0.594 0.405 0.350
S 0.169 0.027 0.159
O 0.598 0.253 0.953
O 0.202 0.687 0.588
O 0.784 0.966 0.363
O 0.397 0.819 0.412
O 0.020 0.817 0.749
O 0.123 0.158 0.889
O 0.697 0.563 0.063
O 0.505 0.253 0.334
O 0.302 0.118 0.634
O 0.701 0.045 0.718
O 0.884 0.441 0.411
O 0.839 0.804 0.033
O 0.301 0.637 0.770
O 0.828 0.742 0.422
O 0.311 0.391 0.859
O 0.829 0.564 0.665
O 0.242 0.363 0.046
O 0.592 0.742 0.237
O 0.595 0.455 0.244
O 0.722 0.155 0.556
O 0.166 0.641 0.040
O 0.434 0.492 0.429
O 0.809 0.590 0.883
O 0.696 0.299 0.739
O 0.297 0.394 0.623
O 0.136 0.571 0.248
O 0.968 0.110 0.123
O 0.380 0.003 0.088
Ti has 6 O at 1.69–2.12 Å; Sn has 3 or 6 O at 2.00–2.30 Å; S has 2 or 4 O at 1.42–1.52 Å.

The relaxation of S18 on the coarser k-mesh, printed by the script:
step   energy/eV  volume/Å³  force/(eV/Å)  pressure/GPa  cycles
   1  -387.36004    558.577        0.3817         1.497      13
   2  -387.35068    547.474        0.3886         1.951      13
   3  -387.38376    557.552        0.9437         0.214      13
   4  -387.37471    557.403        0.4161        -1.282      14
   5  -387.38357    555.147        0.1805        -0.343      15
   6  -387.40459    555.603        0.2701          0.12      14
   7  -387.41907    557.941        0.2499         0.025      13
   8  -387.42262    556.491        0.0681        -0.049      13
   9  -387.42447    556.034        0.0446        -0.068      12
  10  -387.42467    555.705        0.0219        -0.071      13

VASP's OSZICAR for S18, on the final 5×3×2 k-mesh:
       N       E                     dE             d eps       ncg     rms          rms(c)
DAV:   1    -0.387484058997E+03   -0.38748E+03   -0.70830E+00 11456   0.315E+01    0.350E+00
DAV:   2    -0.387426215362E+03    0.57844E-01   -0.97282E-01 11648   0.104E+01    0.250E+00
DAV:   3    -0.387418495754E+03    0.77196E-02   -0.19108E-01 11760   0.493E+00    0.193E+00
DAV:   4    -0.387424856516E+03   -0.63608E-02   -0.75332E-02 11776   0.299E+00    0.658E-01
DAV:   5    -0.387426167444E+03   -0.13109E-02   -0.18570E-02 11744   0.146E+00    0.247E-01
DAV:   6    -0.387426570325E+03   -0.40288E-03   -0.44466E-03 11776   0.735E-01    0.126E-01
DAV:   7    -0.387426627809E+03   -0.57485E-04   -0.12436E-03 11768   0.347E-01    0.936E-02
DAV:   8    -0.387426616711E+03    0.11098E-04   -0.40192E-04 10648   0.214E-01    0.185E-02
DAV:   9    -0.387426621295E+03   -0.45842E-05   -0.11550E-04  7776   0.131E-01
   1 F= -.38742662E+03 E0= -.38742662E+03  d E =-.151138E-27

S19, as DFT relaxed it:
P1; a 4.909, b 9.487, c 12.164, α 104.0, β 94.3, γ 97.7
Ti 0.527 0.462 0.738
Ti 0.353 0.554 0.148
Sn 0.156 0.184 0.481
Sn 0.723 0.016 0.900
Sn 0.132 0.660 0.418
S 0.668 0.845 0.352
S 0.317 0.284 0.930
S 0.084 0.679 0.700
S 0.629 0.132 0.657
S 0.867 0.647 0.005
S 0.550 0.428 0.362
S 0.150 0.034 0.160
O 0.595 0.247 0.948
O 0.192 0.705 0.591
O 0.643 0.984 0.331
O 0.484 0.809 0.439
O 0.017 0.813 0.768
O 0.122 0.147 0.882
O 0.693 0.553 0.063
O 0.622 0.296 0.384
O 0.329 0.097 0.620
O 0.701 0.024 0.717
O 0.748 0.562 0.428
O 0.824 0.798 0.036
O 0.320 0.634 0.762
O 0.957 0.846 0.405
O 0.310 0.383 0.853
O 0.845 0.557 0.665
O 0.225 0.360 0.040
O 0.616 0.725 0.247
O 0.530 0.424 0.240
O 0.776 0.124 0.555
O 0.167 0.641 0.041
O 0.281 0.459 0.409
O 0.815 0.580 0.882
O 0.709 0.284 0.732
O 0.317 0.377 0.616
O 0.120 0.589 0.249
O 0.951 0.118 0.125
O 0.363 0.002 0.088
Ti has 6 O at 1.69–2.15 Å; Sn has 3 or 6 O at 2.00–2.32 Å; S has 2 or 4 O at 1.42–1.52 Å.

The relaxation of S19 on the coarser k-mesh, printed by the script:
step   energy/eV  volume/Å³  force/(eV/Å)  pressure/GPa  cycles
   1  -387.40218    544.118        0.3968         1.543      13
   2  -387.39034    533.306        0.4038         2.157      13
   3  -387.43014    542.057        1.1239        -0.376      13
   4   -387.4522    541.003        0.3217        -0.772      13
   5  -387.45101    542.298        0.2039          0.08      15
   6   -387.4652    542.344        0.1061         0.235      14
   7  -387.46593    540.782         0.178        -0.206      13
   8  -387.46986    541.374        0.0547        -0.098      13
   9  -387.47038    541.436        0.0437        -0.086      14
  10  -387.47095    541.204        0.0253        -0.063      12

VASP's OSZICAR for S19, on the final 5×3×2 k-mesh:
       N       E                     dE             d eps       ncg     rms          rms(c)
DAV:   1    -0.387501257709E+03   -0.38750E+03   -0.71345E+00 11488   0.311E+01    0.338E+00
DAV:   2    -0.387467297841E+03    0.33960E-01   -0.94173E-01 11672   0.987E+00    0.247E+00
DAV:   3    -0.387465108597E+03    0.21892E-02   -0.17852E-01 11776   0.464E+00    0.190E+00
DAV:   4    -0.387471319190E+03   -0.62106E-02   -0.68618E-02 11776   0.299E+00    0.615E-01
DAV:   5    -0.387472260011E+03   -0.94082E-03   -0.17498E-02 11752   0.137E+00    0.239E-01
DAV:   6    -0.387472648923E+03   -0.38891E-03   -0.40961E-03 11776   0.662E-01    0.120E-01
DAV:   7    -0.387472714565E+03   -0.65642E-04   -0.10561E-03 11776   0.331E-01    0.863E-02
DAV:   8    -0.387472703243E+03    0.11322E-04   -0.34577E-04 10576   0.198E-01    0.167E-02
DAV:   9    -0.387472700950E+03    0.22931E-05   -0.89178E-05  7224   0.125E-01
   1 F= -.38747270E+03 E0= -.38747270E+03  d E =-.160698E-50

S23, as DFT relaxed it:
P1; a 4.960, b 9.700, c 12.213, α 104.3, β 96.7, γ 93.7
Ti 0.518 0.477 0.748
Ti 0.335 0.569 0.153
Sn 0.163 0.207 0.486
Sn 0.807 0.038 0.887
Sn 0.119 0.628 0.423
S 0.602 0.825 0.376
S 0.342 0.308 0.938
S 0.053 0.678 0.704
S 0.663 0.167 0.660
S 0.825 0.667 0.010
S 0.592 0.410 0.349
S 0.343 0.993 0.155
O 0.618 0.272 0.963
O 0.169 0.684 0.596
O 0.707 0.969 0.392
O 0.345 0.817 0.430
O 0.977 0.816 0.759
O 0.162 0.177 0.881
O 0.662 0.582 0.069
O 0.518 0.260 0.325
O 0.369 0.121 0.624
O 0.788 0.054 0.704
O 0.880 0.442 0.411
O 0.760 0.812 0.027
O 0.282 0.640 0.778
O 0.785 0.741 0.435
O 0.320 0.409 0.864
O 0.818 0.566 0.672
O 0.233 0.379 0.046
O 0.546 0.750 0.253
O 0.585 0.465 0.247
O 0.785 0.196 0.563
O 0.124 0.666 0.058
O 0.424 0.494 0.432
O 0.799 0.589 0.890
O 0.709 0.303 0.752
O 0.318 0.395 0.624
O 0.110 0.577 0.254
O 0.142 0.986 0.230
O 0.254 0.033 0.051
Ti has 6 O at 1.70–2.11 Å; Sn has 3 to 6 O at 1.99–2.58 Å; S has 2 or 4 O at 1.42–1.53 Å.

The relaxation of S23 on the coarser k-mesh, printed by the script:
step   energy/eV  volume/Å³  force/(eV/Å)  pressure/GPa  cycles
   1   -387.2326     565.95        0.3552         1.495      12
   2  -387.22337    554.703        0.3716         1.934      13
   3  -387.28594     565.06        0.2347        -0.281      13
   4  -387.28413    563.471        0.1124          -0.2      13
   5  -387.29227    562.976        0.1693         0.068      13
   6  -387.29196    562.585        0.0605        -0.002      13
   7  -387.29566    562.856        0.0318        -0.066      13

VASP's OSZICAR for S23, on the final 5×3×2 k-mesh:
       N       E                     dE             d eps       ncg     rms          rms(c)
DAV:   1    -0.387324212002E+03   -0.38732E+03   -0.71655E+00 11512   0.304E+01    0.333E+00
DAV:   2    -0.387290088455E+03    0.34124E-01   -0.92771E-01 11728   0.971E+00    0.242E+00
DAV:   3    -0.387288723725E+03    0.13647E-02   -0.17725E-01 11776   0.461E+00    0.186E+00
DAV:   4    -0.387294395726E+03   -0.56720E-02   -0.66312E-02 11776   0.307E+00    0.647E-01
DAV:   5    -0.387295574757E+03   -0.11790E-02   -0.17593E-02 11720   0.149E+00    0.228E-01
DAV:   6    -0.387296033783E+03   -0.45903E-03   -0.43425E-03 11768   0.721E-01    0.122E-01
DAV:   7    -0.387296131916E+03   -0.98133E-04   -0.12259E-03 11776   0.347E-01    0.901E-02
DAV:   8    -0.387296148230E+03   -0.16314E-04   -0.37412E-04 10816   0.212E-01    0.220E-02
DAV:   9    -0.387296154486E+03   -0.62555E-05   -0.10049E-04  7504   0.130E-01
   1 F= -.38729615E+03 E0= -.38729615E+03  d E =-.454997E-22

S25, as DFT relaxed it:
P1; a 7.587, b 9.057, c 9.149, α 84.5, β 72.4, γ 70.3
Ti 0.077 0.160 0.551
Ti 0.582 0.983 0.421
Sn 0.326 0.560 0.575
Sn 0.448 0.512 0.024
Sn 0.219 0.126 0.048
S 0.319 0.871 0.737
S 0.635 0.645 0.285
S 0.125 0.466 0.362
S 0.597 0.212 0.681
S 0.019 0.413 0.818
S 0.047 0.863 0.388
S 0.769 0.189 0.137
O 0.590 0.573 0.444
O 0.320 0.705 0.738
O 0.481 0.384 0.692
O 0.305 0.417 0.432
O 0.169 0.760 0.483
O 0.555 0.820 0.314
O 0.317 0.904 0.889
O 0.514 0.611 0.203
O 0.105 0.279 0.707
O 0.507 0.133 0.812
O 0.226 0.416 0.199
O 0.795 0.202 0.681
O 0.839 0.596 0.212
O 0.500 0.879 0.622
O 0.607 0.152 0.534
O 0.333 0.097 0.445
O 0.025 0.028 0.423
O 0.808 0.286 0.230
O 0.706 0.059 0.232
O 0.851 0.845 0.445
O 0.070 0.551 0.733
O 0.120 0.366 0.938
O 0.810 0.459 0.875
O 0.145 0.974 0.695
O 0.136 0.833 0.227
O 0.608 0.270 0.069
O 0.948 0.110 0.014
O 0.023 0.341 0.432
Ti has 6 O at 1.78–2.07 Å; Sn has 4 or 6 O at 2.00–2.58 Å; S has 3 or 4 O at 1.42–1.59 Å.

The relaxation of S25 on the coarser k-mesh, printed by the script:
step   energy/eV  volume/Å³  force/(eV/Å)  pressure/GPa  cycles
   1   -387.5901     562.79        0.3494          1.72      11
   2  -387.56613    551.604        0.3546         2.272      14
   3  -387.64006    565.281        0.0864        -0.237      19
   4   -387.6379    563.963         0.091        -0.217      15
   5  -387.64511    564.243        0.0333         0.044      13

VASP's OSZICAR for S25, on the final 4×3×3 k-mesh:
       N       E                     dE             d eps       ncg     rms          rms(c)
DAV:   1    -0.388091955474E+03   -0.38809E+03   -0.71167E+00 13608   0.347E+01    0.502E+00
DAV:   2    -0.387695606392E+03    0.39635E+00   -0.15532E+00 13304   0.174E+01    0.305E+00
DAV:   3    -0.387636212666E+03    0.59394E-01   -0.33163E-01 13840   0.662E+00    0.201E+00
DAV:   4    -0.387643343442E+03   -0.71308E-02   -0.11040E-01 13984   0.314E+00    0.763E-01
DAV:   5    -0.387645626771E+03   -0.22833E-02   -0.24999E-02 13832   0.195E+00    0.418E-01
DAV:   6    -0.387646132214E+03   -0.50544E-03   -0.69120E-03 13976   0.102E+00    0.957E-02
DAV:   7    -0.387646266101E+03   -0.13389E-03   -0.16218E-03 13976   0.389E-01    0.965E-02
DAV:   8    -0.387646287295E+03   -0.21194E-04   -0.40561E-04 13120   0.223E-01    0.618E-02
DAV:   9    -0.387646271933E+03    0.15363E-04   -0.20683E-04 10840   0.144E-01    0.161E-02
DAV:  10    -0.387646278762E+03   -0.68290E-05   -0.39324E-05  7280   0.889E-02
   1 F= -.38764628E+03 E0= -.38764628E+03  d E =-.939285E-15

S26, as DFT relaxed it:
P1; a 7.574, b 9.052, c 9.403, α 81.6, β 72.0, γ 69.8
Ti 0.077 0.163 0.557
Ti 0.583 0.990 0.434
Sn 0.326 0.563 0.580
Sn 0.481 0.503 0.046
Sn 0.245 0.111 0.034
S 0.318 0.864 0.742
S 0.634 0.658 0.293
S 0.135 0.471 0.364
S 0.596 0.209 0.682
S 0.021 0.406 0.814
S 0.046 0.877 0.397
S 0.740 0.179 0.113
O 0.590 0.572 0.445
O 0.325 0.697 0.742
O 0.481 0.381 0.697
O 0.304 0.425 0.442
O 0.180 0.771 0.485
O 0.571 0.829 0.329
O 0.313 0.891 0.892
O 0.501 0.651 0.211
O 0.113 0.272 0.710
O 0.501 0.119 0.801
O 0.246 0.404 0.213
O 0.794 0.192 0.687
O 0.837 0.599 0.218
O 0.500 0.880 0.632
O 0.608 0.162 0.534
O 0.332 0.102 0.454
O 0.024 0.041 0.428
O 0.694 0.339 0.164
O 0.711 0.073 0.251
O 0.853 0.854 0.463
O 0.068 0.549 0.728
O 0.116 0.361 0.935
O 0.811 0.448 0.860
O 0.143 0.969 0.700
O 0.122 0.854 0.240
O 0.606 0.184 0.029
O 0.946 0.115 0.027
O 0.019 0.353 0.445
Ti has 6 O at 1.78–2.07 Å; Sn has 4 or 6 O at 2.00–2.50 Å; S has 3 or 4 O at 1.42–1.58 Å.

The relaxation of S26 on the coarser k-mesh, printed by the script:
step   energy/eV  volume/Å³  force/(eV/Å)  pressure/GPa  cycles
   1  -387.53646    574.781        0.3592         1.681      11
   2  -387.52025    563.352        0.3614         2.125      16
   3  -387.59036    576.433        0.1628        -0.035      18
   4  -387.58746    574.108        0.1115        -0.273      15
   5  -387.59737    574.139        0.0532        -0.035      13
   6  -387.59737    574.616         0.114        -0.128      14
   7  -387.59979    574.657        0.0325        -0.109      12

VASP's OSZICAR for S26, on the final 4×3×3 k-mesh:
       N       E                     dE             d eps       ncg     rms          rms(c)
DAV:   1    -0.388017907714E+03   -0.38802E+03   -0.70498E+00 13616   0.353E+01    0.493E+00
DAV:   2    -0.387647881192E+03    0.37003E+00   -0.15224E+00 13272   0.173E+01    0.301E+00
DAV:   3    -0.387591134720E+03    0.56746E-01   -0.33012E-01 13808   0.660E+00    0.199E+00
DAV:   4    -0.387598285931E+03   -0.71512E-02   -0.11194E-01 13984   0.323E+00    0.756E-01
DAV:   5    -0.387600583502E+03   -0.22976E-02   -0.25418E-02 13848   0.193E+00    0.409E-01
DAV:   6    -0.387600966604E+03   -0.38310E-03   -0.70364E-03 13960   0.104E+00    0.968E-02
DAV:   7    -0.387601129828E+03   -0.16322E-03   -0.16815E-03 13984   0.381E-01    0.101E-01
DAV:   8    -0.387601158185E+03   -0.28357E-04   -0.41667E-04 12952   0.204E-01    0.683E-02
DAV:   9    -0.387601126698E+03    0.31487E-04   -0.18004E-04 10392   0.139E-01    0.212E-02
DAV:  10    -0.387601114989E+03    0.11709E-04   -0.44895E-05  7640   0.832E-02
   1 F= -.38760111E+03 E0= -.38760111E+03  d E =-.552811E-35

S29, as DFT relaxed it:
P1; a 7.592, b 9.063, c 9.143, α 84.2, β 72.7, γ 70.1
Ti 0.319 0.560 0.583
Ti 0.081 0.166 0.555
Sn 0.455 0.505 0.020
Sn 0.226 0.124 0.047
Sn 0.592 0.978 0.423
S 0.318 0.870 0.742
S 0.621 0.645 0.290
S 0.114 0.475 0.364
S 0.594 0.219 0.680
S 0.019 0.418 0.825
S 0.052 0.863 0.396
S 0.773 0.182 0.132
O 0.565 0.580 0.450
O 0.315 0.708 0.738
O 0.471 0.390 0.687
O 0.281 0.442 0.454
O 0.019 0.027 0.437
O 0.534 0.822 0.310
O 0.317 0.901 0.895
O 0.512 0.604 0.201
O 0.100 0.282 0.717
O 0.500 0.136 0.805
O 0.235 0.409 0.210
O 0.786 0.212 0.686
O 0.827 0.597 0.225
O 0.506 0.876 0.632
O 0.611 0.163 0.527
O 0.320 0.114 0.442
O 0.169 0.754 0.491
O 0.799 0.277 0.235
O 0.724 0.039 0.211
O 0.138 0.837 0.235
O 0.078 0.551 0.740
O 0.118 0.368 0.947
O 0.809 0.468 0.881
O 0.150 0.979 0.697
O 0.856 0.838 0.451
O 0.612 0.263 0.063
O 0.955 0.115 0.008
O 0.006 0.360 0.444
Ti has 6 O at 1.73–2.12 Å; Sn has 4 or 6 O at 1.97–2.57 Å; S has 3 or 4 O at 1.42–1.63 Å.

The relaxation of S29 on the coarser k-mesh, printed by the script:
step   energy/eV  volume/Å³  force/(eV/Å)  pressure/GPa  cycles
   1  -387.48431    563.631         0.376         1.668      13
   2  -387.46143    552.429        0.3719         2.273      17
   3  -387.53699    565.758        0.1882        -0.288      16
   4  -387.53234    563.884        0.1215         -0.32      18
   5  -387.54466    564.246        0.0962         0.083      14
   6  -387.54402    564.232        0.0496         0.034      12
   7  -387.54664    564.508        0.0135        -0.057      14

VASP's OSZICAR for S29, on the final 4×3×3 k-mesh:
       N       E                     dE             d eps       ncg     rms          rms(c)
DAV:   1    -0.387938322803E+03   -0.38794E+03   -0.71544E+00 13496   0.338E+01    0.484E+00
DAV:   2    -0.387586308959E+03    0.35201E+00   -0.14277E+00 13384   0.157E+01    0.287E+00
DAV:   3    -0.387537334103E+03    0.48975E-01   -0.28163E-01 13712   0.684E+00    0.195E+00
DAV:   4    -0.387545514419E+03   -0.81803E-02   -0.11711E-01 13984   0.377E+00    0.593E-01
DAV:   5    -0.387546017105E+03   -0.50269E-03   -0.28791E-02 13920   0.201E+00    0.361E-01
DAV:   6    -0.387546605719E+03   -0.58861E-03   -0.66492E-03 13952   0.837E-01    0.106E-01
DAV:   7    -0.387546708257E+03   -0.10254E-03   -0.14647E-03 13984   0.366E-01    0.849E-02
DAV:   8    -0.387546723381E+03   -0.15124E-04   -0.35834E-04 12832   0.203E-01    0.378E-02
DAV:   9    -0.387546698520E+03    0.24861E-04   -0.12883E-04  9544   0.118E-01    0.122E-02
DAV:  10    -0.387546715931E+03   -0.17410E-04   -0.28841E-05  6808   0.790E-02    0.483E-03
DAV:  11    -0.387546712199E+03    0.37318E-05   -0.10261E-05  6232   0.589E-02
   1 F= -.38754671E+03 E0= -.38754671E+03  d E =-.252041E-41

S39, as DFT relaxed it:
P1; a 4.869, b 10.047, c 12.392, α 72.6, β 84.3, γ 76.5
Ti 0.598 0.524 0.779
Ti 0.292 0.459 0.170
Sn 0.194 0.920 0.453
Sn 0.579 0.975 0.889
Sn 0.481 0.425 0.541
S 0.468 0.194 0.390
S 0.221 0.717 0.934
S 0.029 0.269 0.698
S 0.730 0.834 0.658
S 0.604 0.322 0.976
S 0.926 0.606 0.380
S 0.705 0.971 0.171
O 0.005 0.844 0.885
O 0.865 0.296 0.595
O 0.729 0.097 0.373
O 0.535 0.311 0.428
O 0.999 0.138 0.781
O 0.476 0.759 0.955
O 0.760 0.440 0.944
O 0.900 0.757 0.344
O 0.549 0.928 0.719
O 0.788 0.683 0.735
O 0.637 0.573 0.411
O 0.783 0.182 0.014
O 0.953 0.396 0.740
O 0.275 0.121 0.474
O 0.287 0.634 0.849
O 0.331 0.259 0.657
O 0.115 0.628 0.040
O 0.314 0.264 0.283
O 0.060 0.536 0.294
O 0.600 0.835 0.556
O 0.371 0.346 0.059
O 0.087 0.541 0.488
O 0.468 0.343 0.865
O 0.006 0.876 0.627
O 0.450 0.535 0.653
O 0.599 0.489 0.177
O 0.409 0.001 0.203
O 0.770 0.891 0.088
Ti has 5 or 6 O at 1.61–2.12 Å, not counting any longer bonds; Sn has 4 or 6 O at 1.99–2.61 Å; S has 2 or 4 O at 1.43–1.51 Å.

The relaxation of S39 on the coarser k-mesh, printed by the script:
step   energy/eV  volume/Å³  force/(eV/Å)  pressure/GPa  cycles
   1  -386.99336    566.738        0.4599         1.353      11
   2  -386.98974    555.474        0.4638         1.866      13
   3  -387.04416    563.698        0.2119        -0.251      13
   4  -387.03585    559.548        0.1816        -0.428      14
   5  -387.05597    562.331        0.1458         0.059      13
   6  -387.05709    562.403        0.0669         0.004      13
   7  -387.05979     562.12        0.0245        -0.101      12

VASP's OSZICAR for S39, on the final 5×3×2 k-mesh:
       N       E                     dE             d eps       ncg     rms          rms(c)
DAV:   1    -0.387040733852E+03   -0.38704E+03   -0.73094E+00 11328   0.286E+01    0.324E+00
DAV:   2    -0.387054962137E+03   -0.14228E-01   -0.93170E-01 11752   0.959E+00    0.257E+00
DAV:   3    -0.387050213772E+03    0.47484E-02   -0.16597E-01 11776   0.449E+00    0.199E+00
DAV:   4    -0.387056220900E+03   -0.60071E-02   -0.70931E-02 11776   0.307E+00    0.632E-01
DAV:   5    -0.387056965148E+03   -0.74425E-03   -0.18764E-02 11688   0.145E+00    0.309E-01
DAV:   6    -0.387056601642E+03    0.36351E-03   -0.39950E-03 11752   0.738E-01    0.172E-01
DAV:   7    -0.387056619793E+03   -0.18151E-04   -0.12801E-03 11776   0.340E-01    0.839E-02
DAV:   8    -0.387056632242E+03   -0.12449E-04   -0.33543E-04 10120   0.200E-01    0.322E-02
DAV:   9    -0.387056600480E+03    0.31762E-04   -0.13843E-04  8840   0.103E-01    0.941E-03
DAV:  10    -0.387056609810E+03   -0.93307E-05   -0.21067E-05  5776   0.745E-02
   1 F= -.38705661E+03 E0= -.38705661E+03  d E =-.283401E-44
